# A search for the full decomposition for S1: Mn3Sn2SO9

Its self-consistent runs, the preliminary ones and those for corrections included. Energies and band edges depend on the cutoff and k-points, and different programs and functionals share no zero
| Program | Functional | Cutoff (eV) | Cell | Å³/atom | k-points | Energy (eV) | Pressure (GPa) | Largest force (eV/Å) |
| --- | --- | --- | --- | --- | --- | --- | --- | --- |
| VASP | r2scan+rvv10 (spin) | 500 | Mn16O24 | 10.415 | 4 | −453.12808 |  | 4.1524 |
| VASP | r2scan+rvv10 (spin) | 600 | Mn16O24 | 10.373 | 4 | −480.54117 | −0.029 | 0.0261 |
| VASP | r2scan+rvv10 (spin) | 500 | Mn16O24 | 10.373 | 7 | −478.94469 |  | 0.3851 |
| VASP | r2scan+rvv10 (spin) | 500 | Mn16O24 | 10.373 | 7 | −480.37016 |  | 0.0351 |
| VASP | r2scan+rvv10 (spin) | 500 | Mn16O24 | 10.373 | 14 | −479.34915 |  | 0.3776 |
| VASP | r2scan+rvv10 (spin) | 600 | Mn16O24 | 10.334 | 10 | −479.89244 | −0.001 | 0.0186 |
| VASP | r2scan+rvv10 (spin) | 600 | Mn16O24 | 10.373 | 11 | −480.52871 | −0.056 | 0.0249 |
| VASP | r2scan+rvv10 (spin) | 600 | Mn16O24 | 10.334 | 21 | −479.89214 | 0.018 | 0.0180 |
| VASP | r2scan+rvv10 (spin) | 500 | Mn1S2 | 19.612 | 17 | −34.07931 |  | 0.0379 |
| VASP | r2scan+rvv10 (spin) | 600 | Mn1S2 | 18.336 | 17 | −34.11608 | −0.089 | 0.0013 |
| VASP | r2scan+rvv10 (spin) | 600 | Mn1S2 | 18.296 | 24 | −34.11694 | 0.001 | 0.0048 |
| VASP | r2scan+rvv10 (spin) | 600 | Mn1S2 | 18.296 | 69 | −34.12774 | −0.049 | 0.0078 |
| VASP | r2scan+rvv10 (spin) | 500 | Mn2S4 | 18.296 | 34 | −68.14546 |  | 0.1055 |
| VASP | r2scan+rvv10 (spin) | 500 | Mn1S2 | 18.296 | 29 | −34.11404 |  | 0.0067 |
| VASP | r2scan+rvv10 (spin) | 500 | Mn1S2 | 18.296 | 28 | −34.11141 |  | 0.0088 |
| VASP | r2scan+rvv10 (spin) | 500 | Mn2S4 | 18.296 | 16 | −68.22315 |  | 0.0239 |
| VASP | r2scan+rvv10 (spin) | 500 | Mn2S4 | 18.296 | 36 | −68.14168 |  | 0.1007 |
| VASP | r2scan+rvv10 (spin) | 500 | Mn4S8 | 18.296 | 8 | −136.44601 |  | 0.0182 |
| VASP | r2scan+rvv10 (spin) | 600 | Mn1S2 | 18.296 | 56 | −34.12763 | −0.041 | 0.0070 |
| VASP | r2scan+rvv10 (spin) | 500 | Mn1S2 | 19.612 | 54 | −34.09372 |  | 0.0431 |
| VASP | r2scan+rvv10 (spin) | 500 | Mn2S4 | 19.612 | 92 | −68.11306 |  | 0.1629 |
| VASP | r2scan+rvv10 (spin) | 500 | Mn1S2 | 19.612 | 69 | −34.09368 |  | 0.0434 |
| VASP | r2scan+rvv10 (spin) | 500 | Sn2O4 | 12.091 | 15 | −83.33456 |  | 0.0493 |
| VASP | r2scan+rvv10 | 600 | Sn2O4 | 12.022 | 12 | −83.33614 | −0.017 | 0.0026 |
| VASP | r2scan+rvv10 | 600 | Sn2O4 | 12.022 | 42 | −83.34061 | 0.068 | 0.0047 |
| VASP | r2scan+rvv10 (spin) | 500 | Mn4S4O16 | 12.329 | 9 | −229.85658 |  | 0.2133 |
| VASP | r2scan+rvv10 (spin) | 600 | Mn4S4O16 | 12.118 | 6 | −230.04717 | −0.018 | 0.0132 |
| VASP | r2scan+rvv10 (spin) | 500 | Mn4S4O16 | 12.118 | 9 | −229.92734 |  | 0.0521 |
| VASP | r2scan+rvv10 (spin) | 500 | Mn4S4O16 | 12.118 | 9 | −229.89858 |  | 0.0365 |
| VASP | r2scan+rvv10 (spin) | 500 | Mn4S4O16 | 12.118 | 9 | −229.91688 |  | 0.0459 |
| VASP | r2scan+rvv10 (spin) | 500 | Mn4S4O16 | 12.118 | 9 | −229.94240 |  | 0.0603 |
| VASP | r2scan+rvv10 (spin) | 600 | Mn4S4O16 | 12.118 | 24 | −230.09184 | −0.092 | 0.0395 |
| VASP | r2scan+rvv10 (spin) | 500 | Mn1S1 | 21.856 | 10 | −25.88252 |  | 0.0000 |
| VASP | r2scan+rvv10 (spin) | 600 | Mn1S1 | 22.296 | 10 | −25.89630 | −0.123 | 0.0000 |
| VASP | r2scan+rvv10 (spin) | 600 | Mn1S1 | 22.296 | 45 | −25.90011 | 0.049 | 0.0000 |
| VASP | r2scan+rvv10 (spin) | 500 | Mn2S2 | 22.296 | 20 | −52.12881 |  | 0.0000 |
| VASP | r2scan+rvv10 (spin) | 500 | Mn1S1 | 22.296 | 16 | −25.88930 |  | 0.0000 |
| VASP | r2scan+rvv10 (spin) | 500 | Mn2S2 | 22.296 | 16 | −52.04869 |  | 0.2120 |
| VASP | r2scan+rvv10 (spin) | 500 | Mn4S4 | 22.296 | 15 | −104.27613 |  | 0.0000 |
| VASP | r2scan+rvv10 (spin) | 500 | Mn1S1 | 22.296 | 19 | −25.89015 |  | 0.0000 |
| VASP | r2scan+rvv10 (spin) | 600 | Mn4S4 | 20.925 | 5 | −104.41390 | 0.005 | 0.0000 |
| VASP | r2scan+rvv10 (spin) | 600 | Mn2S2 | 20.926 | 9 | −52.20522 | 0.123 | 0.0000 |
| VASP | r2scan+rvv10 (spin) | 600 | Mn4S4 | 20.925 | 21 | −104.43273 | 0.298 | 0.0000 |
| VASP | r2scan+rvv10 (spin) | 600 | Mn2S2 | 20.926 | 39 | −52.20700 | 0.370 | 0.0000 |
| VASP | r2scan+rvv10 (spin) | 500 | Mn6Sn4 | 19.403 | 5 | −193.94675 |  | 0.1646 |
| VASP | r2scan+rvv10 (spin) | 600 | Mn6Sn4 | 18.543 | 8 | −194.01401 | −0.001 | 0.0314 |
| VASP | r2scan+rvv10 (spin) | 500 | Mn6Sn4 | 18.543 | 28 | −193.52886 |  | 0.2626 |
| VASP | r2scan+rvv10 (spin) | 500 | Mn6Sn4 | 18.543 | 28 | −193.94791 |  | 0.0354 |
| VASP | r2scan+rvv10 (spin) | 500 | Mn6Sn4 | 18.543 | 62 | −193.85412 |  | 0.3614 |
| VASP | r2scan+rvv10 (spin) | 500 | Mn12Sn8 | 18.543 | 14 | −387.63730 |  | 0.1032 |
| VASP | r2scan+rvv10 (spin) | 500 | Mn12Sn8 | 18.543 | 31 | −387.96797 |  | 0.3216 |
| VASP | r2scan+rvv10 (spin) | 600 | Mn12Sn8 | 18.704 | 11 | −388.20556 | 0.036 | 0.0140 |
| VASP | r2scan+rvv10 (spin) | 600 | Mn12Sn8 | 18.704 | 43 | −388.19892 | 0.090 | 0.0318 |
| VASP | r2scan+rvv10 (spin) | 500 | Mn2S2 | 22.017 | 10 | −51.80028 |  | 0.0044 |
| VASP | r2scan+rvv10 (spin) | 600 | Mn2S2 | 22.258 | 10 | −51.82304 | 0.011 | 0.0006 |
| VASP | r2scan+rvv10 (spin) | 600 | Mn2S2 | 22.258 | 40 | −51.82717 | 0.125 | 0.0022 |
| VASP | r2scan+rvv10 (spin) | 500 | Mn2S2 | 22.258 | 21 | −52.02392 |  | 0.2327 |
| VASP | r2scan+rvv10 (spin) | 500 | Mn2S2 | 22.258 | 21 | −51.80621 |  | 0.0053 |
| VASP | r2scan+rvv10 (spin) | 500 | Mn4S4 | 22.258 | 24 | −104.11151 |  | 0.1933 |
| VASP | r2scan+rvv10 (spin) | 500 | Mn4S4 | 22.258 | 24 | −104.25335 |  | 0.0502 |
| VASP | r2scan+rvv10 (spin) | 500 | Mn4S4 | 22.258 | 14 | −103.86032 |  | 0.2614 |
| VASP | r2scan+rvv10 (spin) | 500 | Mn8S8 | 22.258 | 18 | −208.52028 |  | 0.0319 |
| VASP | r2scan+rvv10 (spin) | 500 | Mn2S2 | 22.258 | 27 | −51.80704 |  | 0.0060 |
| VASP | r2scan+rvv10 (spin) | 500 | Mn4S4 | 22.258 | 25 | −104.18575 |  | 0.1906 |
| VASP | r2scan+rvv10 (spin) | 600 | Mn8S8 | 21.082 | 6 | −208.77790 | 0.016 | 0.0022 |
| VASP | r2scan+rvv10 (spin) | 600 | Mn8S8 | 21.082 | 20 | −208.79399 | 0.198 | 0.0076 |
| VASP | r2scan+rvv10 (spin) | 500 | Mn3Sn3 | 20.654 | 12 | −121.29320 |  | 0.0000 |
| VASP | r2scan+rvv10 (spin) | 600 | Mn3Sn3 | 18.687 | 12 | −121.37493 | 0.017 | 0.0000 |
| VASP | r2scan+rvv10 | 500 | Mn3Sn3 | 18.687 | 28 | −118.18997 |  | 0.0000 |
| VASP | r2scan+rvv10 (spin) | 500 | Mn3Sn3 | 18.687 | 28 | −121.36864 |  | 0.0000 |
| VASP | r2scan+rvv10 (spin) | 500 | Mn3Sn3 | 18.687 | 52 | −120.94054 |  | 0.6877 |
| VASP | r2scan+rvv10 (spin) | 500 | Mn6Sn6 | 18.687 | 21 | −242.65899 |  | 0.0000 |
| VASP | r2scan+rvv10 (spin) | 500 | Mn3Sn3 | 18.687 | 35 | −121.35774 |  | 0.0000 |
| VASP | r2scan+rvv10 (spin) | 500 | Mn6Sn6 | 18.687 | 34 | −242.17945 |  | 0.5678 |
| VASP | r2scan+rvv10 (spin) | 600 | Mn3Sn3 | 18.687 | 50 | −121.39827 | 0.135 | 0.0000 |
| VASP | r2scan+rvv10 (spin) | 500 | Mn3Sn1 | 16.788 | 10 | −72.36588 |  | 0.0000 |
| VASP | r2scan+rvv10 (spin) | 600 | Mn3Sn1 | 15.947 | 10 | −72.50087 | −0.270 | 0.0000 |
| VASP | r2scan+rvv10 (spin) | 500 | Mn3Sn1 | 15.947 | 63 | −72.71062 |  | 0.0000 |
| VASP | r2scan+rvv10 (spin) | 500 | Mn3Sn1 | 15.947 | 28 | −72.42068 |  | 0.0000 |
| VASP | r2scan+rvv10 (spin) | 500 | Mn6Sn2 | 15.947 | 32 | −144.84367 |  | 0.0000 |
| VASP | r2scan+rvv10 (spin) | 500 | Mn3Sn1 | 15.947 | 30 | −72.41539 |  | 0.0000 |
| VASP | r2scan+rvv10 (spin) | 500 | Mn6Sn2 | 15.947 | 32 | −144.99247 |  | 0.0171 |
| VASP | r2scan+rvv10 (spin) | 500 | Mn6Sn2 | 15.947 | 32 | −145.42785 |  | 0.3607 |
| VASP | r2scan+rvv10 (spin) | 600 | Mn6Sn2 | 15.995 | 15 | −145.50303 | 0.002 | 0.0143 |
| VASP | r2scan+rvv10 (spin) | 600 | Mn6Sn2 | 15.995 | 50 | −145.51557 | 0.250 | 0.0346 |
